# Phonons of SiF4 in DFT: Sc3Si2As3F32

Calculated with VASP (r²SCAN+rVV10) and phonopy.

## The displacements

| Run | Atom | Displacement (Å) | Energy above the undisplaced cell (meV) | Restoring force over displacement (eV/Å²) | Electronic steps |
| --- | --- | --- | --- | --- | --- |
| 1 | F 1 | 0.0000 0.0000 0.0200 | 3.22 | 15.702 | 9 |
| 2 | Si 65 | 0.0000 0.0000 0.0200 | 11.16 | 55.662 | 9 |
| 3 | F 1 | 0.0000 0.0000 −0.0200 | 3.09 | 15.296 | 9 |
| 4 | Si 65 | 0.0000 0.0000 −0.0200 | 11.16 | 55.660 | 9 |

## The run that the report quotes

```
DAV:   3    -0.589707992455E+03    0.14482E-01   -0.23764E-01   968   0.124E+00    0.140E+00
DAV:   4    -0.589703255834E+03    0.47366E-02   -0.35495E-02   984   0.946E-01    0.316E-01
DAV:   5    -0.589703383380E+03   -0.12755E-03   -0.11360E-03   992   0.119E-01    0.529E-02
DAV:   6    -0.589703456294E+03   -0.72914E-04   -0.23072E-04  1040   0.479E-02    0.697E-02
DAV:   7    -0.589703483325E+03   -0.27030E-04   -0.22647E-05   880   0.223E-02    0.163E-02
DAV:   8    -0.589703493489E+03   -0.10164E-04   -0.70844E-06   560   0.188E-02    0.931E-03
DAV:   9    -0.589703491672E+03    0.18168E-05   -0.25713E-06   496   0.962E-03
   1 F= -.58970349E+03 E0= -.58970349E+03  d E =-.160022E-15
```

```
  FREE ENERGIE OF THE ION-ELECTRON SYSTEM (eV)
  ---------------------------------------------------
  free  energy   TOTEN  =      -589.70349167 eV

  energy  without entropy=     -589.70349167  energy(sigma->0) =     -589.70349167
 POSITION                                       TOTAL-FORCE (eV/Angst)
 -----------------------------------------------------------------------------------
     -8.73652      1.70905      1.70905        -0.012033     -0.012033     -0.005719
     -0.90235      4.32044      4.32044        -0.001420     -0.001715     -0.003982
     -3.51374      6.93183      6.93183        -0.003992     -0.003992     -0.003922
     -6.12513      9.54322      9.54322         0.000740     -0.000066      0.003849
     -6.12513      9.54322      4.32044        -0.001715     -0.001420     -0.003982
     -8.73652      1.70905      6.93183         0.001367      0.001367     -0.005854
     -0.90235      4.32044      9.54322        -0.000066      0.000740      0.003849
     -3.51374      6.93183      1.70905         0.002109      0.002109     -0.000200
     -6.12513      4.32044      9.54322         0.000194      0.000194      0.002273
     -8.73652      6.93183      1.70905        -0.003594      0.003239     -0.001992
     -0.90235      9.54322      4.32044        -0.002111     -0.002111     -0.009959
     -3.51374      1.70905      6.93183        -0.004936     -0.001113     -0.005079
     -3.51374      1.70905      1.70905         0.003239     -0.003594     -0.001992
     -6.12513      4.32044      4.32044        -0.001209     -0.001209     -0.002873
     -8.73652      6.93183      6.93183        -0.001113     -0.004936     -0.005079
     -0.90235      9.54322      9.54322         0.199519      0.199519      0.271001
     -9.54322      9.54322      0.90235         0.217588     -0.217588      0.280337
     -1.70905      1.70905      3.51374         0.004653     -0.004653     -0.002916
     -4.32044      4.32044      6.12513         0.000153     -0.000153     -0.001871
     -6.93183      6.93183      8.73652         0.005270     -0.005270      0.002622
     -6.93183      6.93183      3.51374        -0.000794      0.000794     -0.001034
     -9.54322      9.54322      6.12513        -0.000764      0.000764     -0.008909
     -1.70905      1.70905      8.73652        -0.008607      0.008607     -0.002803
     -4.32044      4.32044      0.90235         0.001562     -0.001562      0.003271
     -6.93183      1.70905      8.73652         0.006464      0.000397      0.000786
     -9.54322      4.32044      0.90235         0.001323     -0.002119      0.004872
     -1.70905      6.93183      3.51374         0.002101      0.001763     -0.002225
     -4.32044      9.54322      6.12513        -0.000332      0.000053     -0.002981
     -4.32044      9.54322      0.90235         0.002119     -0.001323      0.004872
     -6.93183      1.70905      3.51374        -0.001763     -0.002101     -0.002225
     -9.54322      4.32044      6.12513        -0.000053      0.000332     -0.002981
     -1.70905      6.93183      8.73652        -0.000397     -0.006464      0.000786
     -9.54322      0.90235      9.54322        -0.199519     -0.199519      0.271001
     -1.70905      3.51374      1.70905         0.003594     -0.003239     -0.001992
     -4.32044      6.12513      4.32044         0.001209      0.001209     -0.002873
     -6.93183      8.73652      6.93183         0.004936      0.001113     -0.005079
     -6.93183      8.73652      1.70905        -0.003239      0.003594     -0.001992
     -9.54322      0.90235      4.32044         0.002111      0.002111     -0.009959
     -1.70905      3.51374      6.93183         0.001113      0.004936     -0.005079
     -4.32044      6.12513      9.54322        -0.000194     -0.000194      0.002273
     -6.93183      3.51374      6.93183         0.003992      0.003992     -0.003922
     -9.54322      6.12513      9.54322         0.000066     -0.000740      0.003849
     -1.70905      8.73652      1.70905         0.012033      0.012033     -0.005719
     -4.32044      0.90235      4.32044         0.001715      0.001420     -0.003982
     -4.32044      0.90235      9.54322        -0.000740      0.000066      0.003849
     -6.93183      3.51374      1.70905        -0.002109     -0.002109     -0.000200
     -9.54322      6.12513      4.32044         0.001420      0.001715     -0.003982
     -1.70905      8.73652      6.93183        -0.001367     -0.001367     -0.005854
     -0.90235      0.90235      0.90235        -0.217588      0.217588      0.280337
     -3.51374      3.51374      3.51374         0.000794     -0.000794     -0.001034
     -6.12513      6.12513      6.12513        -0.000153      0.000153     -0.001871
     -8.73652      8.73652      8.73652         0.008607     -0.008607     -0.002803
     -8.73652      8.73652      3.51374        -0.004653      0.004653     -0.002916
     -0.90235      0.90235      6.12513         0.000764     -0.000764     -0.008909
     -3.51374      3.51374      8.73652        -0.005270      0.005270      0.002622
     -6.12513      6.12513      0.90235        -0.001562      0.001562      0.003271
     -8.73652      3.51374      8.73652         0.000397      0.006464      0.000786
     -0.90235      6.12513      0.90235        -0.001323      0.002119      0.004872
     -3.51374      8.73652      3.51374         0.001763      0.002101     -0.002225
     -6.12513      0.90235      6.12513         0.000332     -0.000053     -0.002981
     -6.12513      0.90235      0.90235        -0.002119      0.001323      0.004872
     -8.73652      3.51374      3.51374        -0.002101     -0.001763     -0.002225
     -0.90235      6.12513      6.12513         0.000053     -0.000332     -0.002981
     -3.51374      8.73652      8.73652        -0.006464     -0.000397      0.000786
      0.00000      0.00000      0.02000         0.000000     -0.000000     -1.113234
     -2.61139      2.61139      2.61139        -0.014902      0.014902      0.010480
     -5.22278      5.22278      5.22278         0.000000     -0.000000      0.008700
     -7.83417      7.83417      7.83417        -0.014813      0.014813      0.010642
     -7.83417      7.83417      2.61139         0.014902     -0.014902      0.010480
      0.00000      0.00000      5.22278         0.000000     -0.000000      0.038146
     -2.61139      2.61139      7.83417         0.014813     -0.014813      0.010642
     -5.22278      5.22278      0.00000         0.000000     -0.000000     -0.010271
     -7.83417      2.61139      7.83417        -0.014882     -0.014882      0.010791
      0.00000      5.22278      0.00000         0.000000     -0.000000     -0.016859
     -2.61139      7.83417      2.61139        -0.014974     -0.014974      0.010638
     -5.22278      0.00000      5.22278         0.000000     -0.000000      0.012701
     -5.22278      0.00000      0.00000         0.000000     -0.000000     -0.016859
     -7.83417      2.61139      2.61139         0.014974      0.014974      0.010638
      0.00000      5.22278      5.22278         0.000000     -0.000000      0.012701
     -2.61139      7.83417      7.83417         0.014882      0.014882      0.010791
 -----------------------------------------------------------------------------------
    total drift:                               -0.000000      0.000002      0.000460
```

## Frequencies at the wave vectors that the supercell holds, in THz

(0.500, 0.500, 0.500): 0.96 0.96 0.96 3.52 3.52 3.52 8.61 8.61 10.92 10.92 10.92 23.77 30.59 30.59 30.59

(0.500, 0.000, 0.500): 1.30 1.91 2.49 2.73 3.07 3.46 7.95 8.05 11.00 11.08 11.40 23.65 29.36 29.87 31.22

(0.250, 0.250, −0.250): 1.79 1.79 2.31 2.63 3.22 3.22 7.99 8.14 10.96 10.96 11.67 23.65 29.85 29.85 31.14

(0.250, 0.250, 0.250): 2.31 2.31 2.31 2.74 2.74 2.74 7.95 7.95 11.21 11.21 11.21 23.67 30.12 30.12 30.12

Further known sources of error: the phonons' missing dipole–dipole term.
